# Thermal expansion and heat capacity: V2Fe5Te2S8, polymorph S604

The nominal charges in V2Fe5Te2S8 are V +5, Fe +2, Te -2 and S -2.

Thermal expansion and heat capacity of polymorph S604, from harmonic phonons in the learned potential
| At 300 K | Value | Error bar | The bar covers |
| --- | --- | --- | --- |
| Volume expansion, first order (10⁻⁶/K) | 40.9 | ±12.2 | supercell, mesh and strain |
| Grüneisen parameter, αBV/Cv | 0.98 | ±0.29 | supercell, mesh and strain |
| Cp (J/(K mol of atoms)) | 23.30 | ±0.23 | supercell, mesh and strain; the expansion's bar |
| Vibrational entropy (J/(K mol of atoms)) | 32.74 | ±0.02 | supercell, mesh and strain |
| Static bulk modulus (GPa) | 51.6 | ±0.1 | supercell, mesh and strain |
| Cp (J/(g K)) | 0.444 | ±0.004 | supercell, mesh and strain; the expansion's bar |
| Debye temperature of the hot limit, from the mean square frequency (K) | 383 | not calculated | nothing |

Linear expansion of S604 at 300 K, to first order (10⁻⁶/K)
| Run | Along a | Along b | Along c | Least principal value | Middle | Greatest |
| --- | --- | --- | --- | --- | --- | --- |
| Main | 21.6 | 11.5 | 8.0 | 7.0 | 12.2 | 21.7 |
| Repeated with other settings | 8.9 | 9.6 | 9.8 | 7.1 | 9.1 | 12.5 |

Against temperature
| T (K) | Volume expansion, first order (10⁻⁶/K) | Volume expansion, quasi-harmonic over volume (10⁻⁶/K) | Cp, first order (J/(g K)) | Bulk modulus, quasi-harmonic over volume (GPa) |
| --- | --- | --- | --- | --- |
| 100 | 26.4 | none | 0.277 | none |
| 200 | 37.5 | none | 0.404 | none |
| 300 | 40.9 | none | 0.444 | none |
| 400 | 42.2 | none | 0.461 | none |
| 600 | 43.2 | none | 0.477 | none |
| 900 | 43.7 | none | 0.488 | none |

Sources of the error bar on the first-order volume expansion of S604, added in quadrature
| Source | Arithmetic | Change (10⁻⁶/K) |
| --- | --- | --- |
| supercell, mesh and strain | 28.67 − 40.85 | −12.18 |

Limits and warnings
No bar covers anharmonicity beyond the quasi-harmonic level or the functional's error.
The two runs' linear values differ by over half of their range, so the anisotropy isn't resolved.
For S604 the route over volume gave too little to compare with, so the expansion's bar lacks the two theories' difference, which may be its largest part.
With the force constants interpolated between the supercell's own wave vectors, S604 has imaginary modes down to 2.02i THz, which are left out of any sum that meets them. At q = (1/5, −4/15, −4/15) in the conventional cell's reciprocal axes, interpolation gives 2.02i THz, and a supercell that holds that wave vector gives 2.01i THz. So the structure may distort when cold, and values that hang on the lowest modes are unsure.
The potential has no spins, so magnetic order, its heat capacity and its coupling to the lattice are left out.
In S604 47% of the rms force at 600 K isn't harmonic, so its values at that temperature and above are rough.
No separate long-range electric term is added to the phonons, so the splitting of longitudinal from transverse optical modes is missing at Γ and rough near it.
Values above room temperature assume that the phase survives. The electrons' heat capacity is left out.

Wall time and hardware
The relaxation and the phonons at rest, under strain and at each volume, with their tests, in the learned potential, for S604 (34 atoms in the cell): 183 s on one H100 and 20 CPU cores, both shared with up to five other calculations.


Relaxed in the learned potential, S604 has the same structure as S693 and S651, with no atom over 0.01 Å from its counterpart. So
  these values are that one structure's, and can't tell those polymorphs apart.